# A search for the first reaction for F2-1: Sn4B6Pb5O18

Its self-consistent runs, the preliminary ones and those for corrections included. Energies and band edges depend on the cutoff and k-points, and different programs and functionals share no zero
| Program | Functional | Cutoff (eV) | Cell | Å³/atom | k-points | Energy (eV) | Pressure (GPa) | Largest force (eV/Å) |
| --- | --- | --- | --- | --- | --- | --- | --- | --- |
| VASP | r2scan+rvv10 (spin) | 500 | Sn2O4 | 12.091 | 15 | −83.33456 |  | 0.0493 |
| VASP | r2scan+rvv10 | 600 | Sn2O4 | 12.034 | 12 | −83.33603 | −0.226 | 0.0032 |
| VASP | r2scan+rvv10 | 600 | Sn2O4 | 12.034 | 42 | −83.34061 | −0.148 | 0.0051 |
| VASP | r2scan+rvv10 (spin) | 500 | B8Pb2O14 | 8.556 | 12 | −309.50372 |  | 0.0925 |
| VASP | r2scan+rvv10 | 600 | B8Pb2O14 | 8.488 | 8 | −309.50753 | 0.022 | 0.0172 |
| VASP | r2scan+rvv10 | 600 | B8Pb2O14 | 8.488 | 27 | −309.50671 | 0.007 | 0.0167 |
| VASP | r2scan+rvv10 | 600 | C1O2 | 650.000 | 1 | −25.19194 | −0.000 | 0.0065 |
| VASP | r2scan+rvv10 | 600 | C1O2 | 650.000 | 1 | −25.19194 | −0.000 | 0.0066 |
| VASP | r2scan+rvv10 (spin) | 500 | C4O8 | 17.268 | 4 | −101.83379 |  | 0.3835 |
| VASP | r2scan+rvv10 | 600 | C4O8 | 13.412 | 4 | −102.13508 | −0.073 | 0.0234 |
| VASP | r2scan+rvv10 | 600 | C4O8 | 13.446 | 4 | −102.13466 | −0.009 | 0.0006 |
| VASP | r2scan+rvv10 | 600 | C4O8 | 13.446 | 15 | −102.13500 | −0.185 | 0.0004 |
| VASP | r2scan+rvv10 (spin) | 500 | C4O8 | 14.733 | 6 | −102.00402 |  | 0.3249 |
| VASP | r2scan+rvv10 | 600 | C4O8 | 13.441 | 4 | −102.13432 | −0.039 | 0.0099 |
| VASP | r2scan+rvv10 | 600 | C4O8 | 13.441 | 15 | −102.13514 | −0.208 | 0.0097 |
| VASP | r2scan+rvv10 (spin) | 500 | C2O4 | 14.759 | 18 | −50.96311 |  | 0.3321 |
| VASP | r2scan+rvv10 | 600 | C2O4 | 13.429 | 15 | −51.01568 | −0.078 | 0.0307 |
| VASP | r2scan+rvv10 | 600 | C2O4 | 13.429 | 60 | −51.01582 | −0.233 | 0.0301 |
| VASP | r2scan+rvv10 (spin) | 500 | B6Pb6O15 | 13.676 | 10 | −519.84493 |  | 0.1968 |
| VASP | r2scan+rvv10 | 600 | B6Pb6O15 | 13.215 | 7 | −519.94062 | −0.022 | 0.0240 |
| VASP | r2scan+rvv10 | 600 | B6Pb6O15 | 13.215 | 31 | −519.93995 | −0.103 | 0.0242 |
| VASP | r2scan+rvv10 (spin) | 500 | Sn12O24 | 12.013 | 6 | −499.65001 |  | 0.0407 |
| VASP | r2scan+rvv10 | 600 | Sn12O24 | 11.934 | 6 | −499.66321 | 0.077 | 0.0116 |
| VASP | r2scan+rvv10 | 600 | Sn12O24 | 11.934 | 18 | −499.67824 | 0.048 | 0.0099 |
| VASP | r2scan+rvv10 (spin) | 500 | B10Pb6O21 | 12.532 | 7 | −610.29011 |  | 0.1162 |
| VASP | r2scan+rvv10 | 600 | B10Pb6O21 | 12.010 | 7 | −610.42885 | 0.060 | 0.0368 |
| VASP | r2scan+rvv10 | 600 | B10Pb6O21 | 12.010 | 31 | −610.42784 | −0.009 | 0.0365 |
| VASP | r2scan+rvv10 (spin) | 500 | Sn4Pb8O16 | 17.666 | 5 | −678.00706 |  | 0.0889 |
| VASP | r2scan+rvv10 | 600 | Sn4Pb8O16 | 17.274 | 5 | −678.07095 | 0.020 | 0.0057 |
| VASP | r2scan+rvv10 | 600 | Sn4Pb8O16 | 17.274 | 12 | −678.08202 | −0.051 | 0.0049 |
